# Excerpts of the magnetic runs: GdMnSbO5

The nominal charges in GdMnSbO5 are Gd +3, Mn +2, Sb +5 and O -2.

Starting structure, polymorph F2 (state F2-1), from a relaxation in r²SCAN+rVV10 that didn't meet its tolerances
atoms  volume (Å³ an atom)
32     12.065

Our DFT code, linear response in r²SCAN+U, polymorph F2, in a first state, with U in = Gd 4.0 eV, Mn 4.0 eV, cell repeated 2×1×1
Crystal: 64 atoms, lattice volume = 772.177 Å³
Mn (atom 20 and its equivalents): n₀ = 5.1816, χ₀ = -0.0430 eV⁻¹, χ = -0.0373 eV⁻¹, U = 3.536 eV
Gd (atom 28 and its equivalents): n₀ = 7.0404, χ₀ = -0.0106 eV⁻¹, χ = -0.0103 eV⁻¹, U = 2.776 eV

Mean energy of the shell's filled levels (eV), polymorph F2, and the U at which r²SCAN+U meets HSE06: U in + (HSE06 − at U in) / (at U in + 1 − at U in)
element  measured from                      HSE06   at U in  at U in + 1  U (eV)
Gd       the mean of the filled O p levels  -1.236  -1.678   -2.206       3.16

Our DFT code, linear response in r²SCAN+U, polymorph F2, in the lowest state of the search below, with U in = Gd 3.16 eV, Mn 3.54 eV, cell repeated 2×1×1
Crystal: 64 atoms, lattice volume = 772.177 Å³
Mn (atom 20 and its equivalents): n₀ = 5.1876, χ₀ = -0.0456 eV⁻¹, χ = -0.0391 eV⁻¹, U = 3.621 eV
Mn (atom 21 and its equivalents): n₀ = 5.1876, χ₀ = -0.0456 eV⁻¹, χ = -0.0391 eV⁻¹, U = 3.620 eV
Gd (atom 28 and its equivalents): n₀ = 7.0445, χ₀ = -0.0122 eV⁻¹, χ = -0.0118 eV⁻¹, U = 3.042 eV
Gd (atom 30 and its equivalents): n₀ = 7.0445, χ₀ = -0.0122 eV⁻¹, χ = -0.0118 eV⁻¹, U = 3.042 eV

Mean energy of the shell's filled levels (eV), polymorph F2, and the U at which r²SCAN+U meets HSE06: U in + (HSE06 − at U in) / (at U in + 1 − at U in)
element  measured from                      HSE06   at U in  at U in + 1  U (eV)
Gd       the mean of the filled O p levels  -1.236  -1.227   -1.763       3.18

U by element, polymorph F2. The U used comes from the state before the last search, as the mean over that element's sites, and the last column is how far it moves when recalculated in that search's lowest state
element  U used (eV)  from              change (eV)
Gd       3.16         matched to HSE06  0.02
Mn       3.54         linear response   0.08

Occupation-matrix control in r²SCAN+U, polymorph F2, Mn with 5 electrons: 5 of 5 starts converged (the shell has 1 high-spin filling), and the lowest 5 are listed
start                        above lowest (eV an ion)  gap (eV)  moments (μB)
↑ z2 xz yz x2-y2 xy, ↓ none  0.0000                    2.15      Mn |m| 4.20 to 4.20 Gd |m| 6.88 to 6.88
↑ xz yz xy, ↓ yz xy          2.3547                    2.33      Mn |m| 0.86 to 0.86 Gd |m| 6.88 to 6.88
↑ xz yz xy, ↓ xz yz          2.3547                    2.33      Mn |m| 0.86 to 0.86 Gd |m| 6.88 to 6.88
↑ z2 xz yz xy, ↓ yz          2.4179                    1.12      Mn |m| 2.59 to 2.59 Gd |m| 6.88 to 6.88
↑ z2 xz yz xy, ↓ xy          2.4260                    1.42      Mn |m| 2.58 to 2.58 Gd |m| 6.88 to 6.88

Occupation-matrix control in r²SCAN+U, polymorph F2, Gd with 7 electrons: 1 of 1 starts converged (its two orbital bases give 1 distinct high-spin filling), and the lowest 1 are listed
start                                              above lowest (eV an ion)  gap (eV)  moments (μB)
↑ x3 y3 z3 x(y2-z2) y(z2-x2) z(x2-y2) xyz, ↓ none  0.0000                    2.15      Mn |m| 4.20 to 4.20 Gd |m| 6.88 to 6.88

U-ramping in r²SCAN+U, polymorph F2
share of U  E (eV)        gap (eV)
0           -90393.47336  1.213
0.1         -90393.20214  1.33
0.2         -90392.93958  1.443
0.4         -90392.43877  1.657
0.6         -90391.9679   1.851
0.8         -90391.52435  2.012
1           -90391.10584  2.153

The routes to the ground state at that U, polymorph F2. Each is named for its start, which the run is free to leave. The fillings tried have the nominal charge's count of electrons, or one within an electron of it. Where none of them beat the state that the search began with, an element's lowest filling is that state's
route                          E (eV)        gap (eV)  moments (μB)
lowest of all                  -90391.18095  2.385     Mn +4.20,-4.20,+4.20,-4.20 Gd +6.88,+6.88,+6.88,+6.88
each element's lowest filling  -90391.10584  2.153     Mn +4.20,+4.20,+4.20,+4.20 Gd +6.88,+6.88,+6.88,+6.88
Our code's search              -90391.18095  2.385     Mn +4.20,-4.20,+4.20,-4.20 Gd +6.88,+6.88,+6.88,+6.88
U-ramping                      -90391.10584  2.153     Mn +4.20,+4.20,+4.20,+4.20 Gd +6.88,+6.88,+6.88,+6.88

The state that goes on, after relaxation of the cell and atoms in r²SCAN+U+D4, polymorph F2
state      atoms  volume (Å³ an atom)  space group  E (eV)        gap (eV)  moments (μB)
filling 1  32     12.197               P2_1/c       -90394.78574  2.294     Mn +4.24,+4.24,+4.24,+4.24 Gd +6.88,+6.88,+6.88,+6.88

The primitive cell to which the supercells and wavevectors below refer, and its spins, polymorph F2
a =   5.4201   0.0001  -0.0007  (Å; length 5.420)
b =   0.0001   5.7029   0.0000  (Å; length 5.703)
c =   0.3062   0.0001  12.6264  (Å; length 12.630)
element  fractional position   moment (μB)
Mn       0.5030 0.3039 0.4206  +4.24
Mn       0.9975 0.8039 0.0790  +4.24
Mn       0.0031 0.1968 0.9207  +4.24
Mn       0.4975 0.6967 0.5790  +4.24
Gd       0.9782 0.2640 0.2479  +6.88
Gd       0.4782 0.2367 0.7478  +6.88
Gd       0.0223 0.7367 0.7518  +6.88
Gd       0.5223 0.7640 0.2518  +6.88

Collinear spin orders in r²SCAN+U, polymorph F2: the lowest 14 of 38, each against parallel spins in its own supercell (rows of the matrix on the primitive cell)
supercell    spins             above parallel (meV a primitive cell)  gap (eV)
100/010/001  uuddduud          -80.172                                2.52
100/020/001  dddududuuuudddud  -75.466                                2.58
101/011/002  duuuuddduddddudu  -72.002                                2.58
110/020/001  dduudduuuudduudd  -71.146                                2.56
101/010/002  duduududdudududu  -71.094                                2.58
100/010/001  ududdddd          -70.016                                2.55
100/010/001  udududdu          -69.997                                2.58
100/020/001  uddduuuuduuudddd  -69.244                                2.59
100/010/001  uudduudd          -68.298                                2.50
101/010/002  udududdddududduu  -67.184                                2.51
101/010/002  uudduuuuuudddddd  -66.765                                2.49
100/010/001  uudduuuu          -66.490                                2.46
110/020/001  udududdududuuddu  -66.384                                2.56
101/010/002  ududdduududududd  -66.026                                2.50

The order that is called the lowest from here on, polymorph F2
uuddduud in 100/010/001

Orders of polymorph F2 that are left out of that ranking and of the fit
supercell    spins             above parallel (meV a primitive cell)  why
100/010/001  ududdduu          -75.348                                It lies far off the others' fit, as when an f shell's orbitals turn.
100/010/001  uddududu          -26.910                                It lies far off the others' fit, as when an f shell's orbitals turn.
100/010/001  ududuudd          -68.290                                It lies far off the others' fit, as when an f shell's orbitals turn.
100/010/001  udduudud          -14.834                                It lies far off the others' fit, as when an f shell's orbitals turn.
100/020/001  uuuduududdduddud  -59.429                                It lies far off the others' fit, as when an f shell's orbitals turn.
100/020/001  uududuudddududdu  -24.436                                It lies far off the others' fit, as when an f shell's orbitals turn.
110/020/001  uddududdduududuu  -29.944                                It lies far off the others' fit, as when an f shell's orbitals turn.
101/011/002  duddddduuduuuuud  -21.985                                It lies far off the others' fit, as when an f shell's orbitals turn.

Heisenberg fit, E = −Σ J s·s′ over pairs of unit spins within 7.0 Å, polymorph F2: 38 orders, rms energy 52.417 meV, rms miss of an order that is left out 0.408 meV
pair   distance (Å)  pairs a cell  J (meV)  error (meV)
Gd–Gd  3.77–3.77     4             -0.157   0.013
Gd–Gd  4.10–4.10     4             -0.053   0.013
Gd–Gd  5.42–5.42     4             0.010    0.012
Gd–Gd  5.70–5.70     4             0.004    0.011
Gd–Gd  6.81–6.95     14            0.001    0.004
Gd–Mn  3.34–3.38     8             -1.190   0.010
Gd–Mn  3.63–3.75     8             -0.146   0.010
Gd–Mn  4.15–4.15     4             0.296    0.028
Gd–Mn  5.46–5.66     5             0.108    0.020
Gd–Mn  5.66–5.85     7             -0.058   0.019
Gd–Mn  6.04–6.04     4             0.031    0.018
Gd–Mn  6.34–6.43     12            -0.129   0.007
Gd–Mn  6.54–6.74     16            0.002    0.005
Gd–Mn  6.80–6.95     16            -0.007   0.013
Mn–Mn  3.00–3.00     2             -11.658  0.025
Mn–Mn  4.00–4.00     2             -0.395   0.026
Mn–Mn  5.42–5.42     4             -0.206   0.013
Mn–Mn  5.70–5.90     12            -0.363   0.006
Mn–Mn  6.18–6.21     4             -0.584   0.012
Mn–Mn  6.72–6.84     8             -0.046   0.008
Mn–Mn  6.96–6.96     4             -0.251   0.011

Our DFT code, HSE06, polymorph F2, the lowest order, run in supercell 100/020/001
Crystal: 64 atoms, lattice volume = 780.578 Å³
Magnetization: 0.0000 μB (312.0000 up, 312.0000 down)
Absolute magnetization: 95.8280 μB (∫|ρ↑−ρ↓|, with the PAW one-centre terms)
E sigma→0 (E₀):  -180506.581347 eV

Our DFT code, HSE06, polymorph F2, a rival (dddududuuuudddud in 100/020/001), run in supercell 100/020/001
Crystal: 64 atoms, lattice volume = 780.578 Å³
Magnetization: -14.0000 μB (305.0000 up, 319.0000 down)
Absolute magnetization: 95.6850 μB (∫|ρ↑−ρ↓|, with the PAW one-centre terms)
E sigma→0 (E₀):  -180506.563805 eV

That rival above the lowest order, polymorph F2. It is the closest among the orders that fit one supercell with the lowest, kept their moments before the hybrid and differ from it in the fitted pairs' alignments. The hybrid's difference is rounded to a hundredth of a meV
functional  meV a primitive cell
r²SCAN+U    4.706
HSE06       8.770

Classical Monte Carlo on the fitted couplings, without anisotropy, polymorph F2. The order parameter m is the root of the spins' share in their strongest wavevector, and the other columns are the largest cell's. χ is from the net moment's mean square with nothing subtracted, so in a cell with a net moment it grows with the cell
T (K)  m, 256 spins  m, 1536 spins  m, 3200 spins  C (k_B a spin)  χ (μB/T a spin)  net moment / saturation  wavevector
2.56   0.887         0.882          0.872          0.99            0.261            0.005                    0 0 0
3.4    0.851         0.838          0.830          0.93            0.292            0.006                    0 0 0
4.51   0.785         0.778          0.762          1.18            0.294            0.007                    0 0 0
5.58   0.717         0.715          0.685          1.27            0.298            0.008                    0 0 0
7.41   0.570         0.523          0.511          1.61            0.332            0.010                    0 0 0
9.83   0.406         0.202          0.152          0.99            0.302            0.011                    0 0.1 0
12.2   0.345         0.162          0.120          0.66            0.301            0.012                    0 0.3 0
16.1   0.318         0.150          0.108          0.46            0.234            0.012                    0 0.3 0.25
20     0.309         0.142          0.103          0.43            0.211            0.013                    0 0.4 0

Peaks in that Monte Carlo, polymorph F2
spins  peak of m's variance (K)  maximum of smoothed C (K)  its height (k_B a spin)
256    7.58                      8.53                       1.41
1536   7.95                      7.41                       1.69
3200   8.03                      7.95                       1.89
peak of m's variance for 8 sets of couplings drawn from the fit's errors, each cooled through half as many temperatures, 256 spins (K): 6.75, 7.62, 7.9, 6.7, 8.27, 7.06, 8.54, 8.15
their standard deviation (K): 0.71
m at the lowest temperature (1.56 K), from the smallest cell to the largest: 0.933, 0.929, 0.928
the largest cell's strongest wavevector at the 26 temperatures below the peak: 0 0 0 at 26
its highest m there: 0.928

The lowest order after its own relaxation in r²SCAN+U+D4, polymorph F2
state         atoms  volume (Å³ an atom)  space group  E (eV)        gap (eV)  moments (μB)
lowest order  32     12.191               P2_1/c       -90394.86908  2.524     Mn +4.23,+4.23,-4.23,-4.23 Gd -6.88,+6.88,+6.88,-6.88



Our DFT code, the lowest of the runs with spin–orbit coupling, polymorph F2. Fully relativistic potentials give this energy a zero of its own.
Magnetization: |M| = 0.0000 μB,  M = (-0.0000, +0.0000, +0.0000) μB
E sigma→0 (E₀):  -90267.526470 eV
--- Hubbard shell moments (per corrected site; Tr N in electrons; μ in μ_B) ---
  shell 0 (Mn): Tr N=5.1829  μ_S=(+0.3865, -0.0014, +4.7384)  μ_L=(+0.0001, +0.0000, +0.0004)  μ=(+0.3866, -0.0014, +4.7387)
  shell 1 (Mn): Tr N=5.1829  μ_S=(+0.3865, -0.0014, +4.7384)  μ_L=(+0.0001, -0.0000, +0.0004)  μ=(+0.3866, -0.0014, +4.7387)
  shell 2 (Mn): Tr N=5.1829  μ_S=(-0.3865, +0.0014, -4.7384)  μ_L=(-0.0001, +0.0000, -0.0004)  μ=(-0.3866, +0.0014, -4.7387)
  shell 3 (Mn): Tr N=5.1829  μ_S=(-0.3865, +0.0014, -4.7384)  μ_L=(-0.0001, -0.0000, -0.0004)  μ=(-0.3866, +0.0014, -4.7387)
  shell 4 (Gd): Tr N=7.0447  μ_S=(-0.5625, +0.0021, -6.8965)  μ_L=(-0.0012, -0.0001, -0.0144)  μ=(-0.5637, +0.0019, -6.9109)
  (the other shells' lines are left out)



Our DFT code, high-frequency dielectric tensor by linear response in HSE06, polymorph F2, and the hybrid's share of exact exchange
  4.154    0.000    0.026
  0.000    3.989    0.000
  0.026    0.000    3.979
3 / trace = 3 / 12.121 = 0.247
Our DFT code warned that the k-mesh looks too coarse for this response.

On the structure relaxed in r2SCAN+EpsX+D4, polymorph F2 (32 atoms, P2_1/c, 11.885 Å³ an atom). The gaps are between the points of a coarse k-mesh, and so are upper limits
method and order                E (eV)        gap (eV)  net moment (μB)  moments (μB)
r2SCAN+EpsX+D4, lowest order    -90378.90624  4.45      0.0              Mn +4.23,+4.23,-4.23,-4.23 Gd -6.89,+6.89,+6.89,-6.89
r2SCAN+EpsX+D4, parallel spins  -90378.78628  4.199     48.0             Mn +4.23,+4.23,+4.23,+4.23 Gd +6.89,+6.89,+6.89,+6.89
HSE06+D4, lowest order          -90261.77005  3.221     0.0              Mn +4.19,+4.19,-4.19,-4.19 Gd -6.86,+6.86,+6.86,-6.86

The lowest order's own cell after that relaxation, and its moments over 0.3 μB, polymorph F2
a =   5.3728  -0.0000   0.0038  (Å; length 5.373)
b =  -0.0000   5.6527  -0.0000  (Å; length 5.653)
c =   0.3140  -0.0000  12.5232  (Å; length 12.527)
element  fractional position   moment (μB)
Mn       0.5035 0.3080 0.4219  +4.23
Mn       0.9970 0.8080 0.0778  +4.23
Mn       0.0035 0.1927 0.9219  -4.23
Mn       0.4970 0.6927 0.5778  -4.23
Gd       0.9783 0.2663 0.2481  -6.89
Gd       0.4783 0.2343 0.7481  +6.89
Gd       0.0222 0.7343 0.7516  +6.89
Gd       0.5222 0.7663 0.2516  -6.89

Starting structure, polymorph S3, from a relaxation in r²SCAN+rVV10 that didn't meet its tolerances
atoms  volume (Å³ an atom)
32     12.107

Our DFT code, linear response in r²SCAN+U, polymorph S3, in a first state, with U in = Gd 4.0 eV, Mn 4.0 eV, cell repeated 2×1×1
Crystal: 64 atoms, lattice volume = 774.824 Å³
Mn (atom 20 and its equivalents): n₀ = 5.1965, χ₀ = -0.0450 eV⁻¹, χ = -0.0386 eV⁻¹, U = 3.679 eV
Gd (atom 28 and its equivalents): n₀ = 7.0394, χ₀ = -0.0107 eV⁻¹, χ = -0.0104 eV⁻¹, U = 2.828 eV

Mean energy of the shell's filled levels (eV), polymorph S3, and the U at which r²SCAN+U meets HSE06: U in + (HSE06 − at U in) / (at U in + 1 − at U in)
element  measured from                      HSE06   at U in  at U in + 1  U (eV)
Gd       the mean of the filled O p levels  -1.583  -2.006   -2.536       3.2

Our DFT code, linear response in r²SCAN+U, polymorph S3, in the lowest state of the search below, with U in = Gd 3.2 eV, Mn 3.68 eV, cell repeated 2×1×1
Crystal: 64 atoms, lattice volume = 774.824 Å³
Mn (atom 20 and its equivalents): n₀ = 5.2007, χ₀ = -0.0468 eV⁻¹, χ = -0.0399 eV⁻¹, U = 3.740 eV
Mn (atom 21 and its equivalents): n₀ = 5.2007, χ₀ = -0.0468 eV⁻¹, χ = -0.0399 eV⁻¹, U = 3.740 eV
Gd (atom 28 and its equivalents): n₀ = 7.0434, χ₀ = -0.0122 eV⁻¹, χ = -0.0118 eV⁻¹, U = 3.079 eV
Gd (atom 29 and its equivalents): n₀ = 7.0434, χ₀ = -0.0122 eV⁻¹, χ = -0.0118 eV⁻¹, U = 3.079 eV

Mean energy of the shell's filled levels (eV), polymorph S3, and the U at which r²SCAN+U meets HSE06: U in + (HSE06 − at U in) / (at U in + 1 − at U in)
element  measured from                      HSE06   at U in  at U in + 1  U (eV)
Gd       the mean of the filled O p levels  -1.583  -1.577   -2.112       3.21

U by element, polymorph S3. The U used comes from the state before the last search, as the mean over that element's sites, and the last column is how far it moves when recalculated in that search's lowest state
element  U used (eV)  from              change (eV)
Gd       3.2          matched to HSE06  0.01
Mn       3.68         linear response   0.06

Occupation-matrix control in r²SCAN+U, polymorph S3, Mn with 5 electrons: 5 of 5 starts converged (the shell has 1 high-spin filling), and the lowest 5 are listed
start                        above lowest (eV an ion)  gap (eV)  moments (μB)
↑ z2 xz yz x2-y2 xy, ↓ none  0.0000                    1.61      Mn |m| 4.22 to 4.22 Gd |m| 6.89 to 6.89
↑ xz yz x2-y2 xy, ↓ yz       1.8834                    1.65      Mn |m| 2.57 to 2.57 Gd |m| 6.89 to 6.89
↑ xz yz x2-y2 xy, ↓ xz       2.1405                    1.29      Mn |m| 2.60 to 2.60 Gd |m| 6.89 to 6.89
↑ xz yz xy, ↓ xz yz          2.2332                    2.12      Mn |m| 0.86 to 0.86 Gd |m| 6.89 to 6.89
↑ xz yz xy, ↓ yz xy          2.2401                    1.99      Mn |m| 0.86 to 0.86 Gd |m| 6.88 to 6.88

Occupation-matrix control in r²SCAN+U, polymorph S3, Gd with 7 electrons: 1 of 1 starts converged (its two orbital bases give 1 distinct high-spin filling), and the lowest 1 are listed
start                                              above lowest (eV an ion)  gap (eV)  moments (μB)
↑ x3 y3 z3 x(y2-z2) y(z2-x2) z(x2-y2) xyz, ↓ none  0.0000                    1.61      Mn |m| 4.22 to 4.22 Gd |m| 6.89 to 6.89

U-ramping in r²SCAN+U, polymorph S3
share of U  E (eV)        gap (eV)
0           -90393.58516  0.605
0.1         -90393.29286  0.723
0.2         -90393.01023  0.837
0.4         -90392.47194  1.055
0.6         -90391.96659  1.258
0.8         -90391.4911   1.444
1           -90391.04284  1.613

The routes to the ground state at that U, polymorph S3. Each is named for its start, which the run is free to leave. The fillings tried have the nominal charge's count of electrons, or one within an electron of it. Where none of them beat the state that the search began with, an element's lowest filling is that state's
route                          E (eV)        gap (eV)  moments (μB)
lowest of all                  -90391.07336  2.139     Mn +4.22,-4.22,-4.22,+4.22 Gd +6.89,+6.88,+6.88,+6.89
each element's lowest filling  -90391.04284  1.613     Mn +4.22,+4.22,+4.22,+4.22 Gd +6.89,+6.89,+6.89,+6.89
Our code's search              -90391.07336  2.139     Mn +4.22,-4.22,-4.22,+4.22 Gd +6.89,+6.88,+6.88,+6.89
U-ramping                      -90391.04284  1.613     Mn +4.22,+4.22,+4.22,+4.22 Gd +6.89,+6.89,+6.89,+6.89

The state that goes on, after relaxation of the cell and atoms in r²SCAN+U+D4, polymorph S3
state      atoms  volume (Å³ an atom)  space group  E (eV)        gap (eV)  moments (μB)
filling 1  32     12.259               P2_12_12_1   -90394.67717  1.884     Mn +4.26,+4.26,+4.26,+4.26 Gd +6.89,+6.89,+6.89,+6.89

The primitive cell to which the supercells and wavevectors below refer, and its spins, polymorph S3
a =   5.2314  -0.0001   0.0000  (Å; length 5.231)
b =  -0.0001   7.3119   0.0001  (Å; length 7.312)
c =   0.0000   0.0001  10.2557  (Å; length 10.256)
element  fractional position   moment (μB)
Mn       0.4980 0.5833 0.0715  +4.26
Mn       0.5025 0.0833 0.4280  +4.26
Mn       0.9980 0.9172 0.9281  +4.26
Mn       0.0025 0.4172 0.5716  +4.26
Gd       0.4566 0.2300 0.7475  +6.89
Gd       0.9566 0.2705 0.2521  +6.89
Gd       0.5439 0.7300 0.7520  +6.89
Gd       0.0439 0.7705 0.2476  +6.89

Collinear spin orders in r²SCAN+U, polymorph S3: the lowest 14 of 47, each against parallel spins in its own supercell (rows of the matrix on the primitive cell)
supercell    spins             above parallel (meV a primitive cell)  gap (eV)
100/020/001  duudddddudduuuuu  -26.719                                2.39
100/020/001  duudddduudduuuuu  -26.229                                2.38
100/010/001  udduduud          -25.884                                2.40
100/020/001  duududduudduduud  -24.741                                2.40
100/010/001  udduuudd          -23.143                                2.40
100/010/001  udduuuuu          -22.691                                2.36
100/010/001  udduudud          -22.430                                2.40
100/010/001  uuddudud          -22.073                                2.38
100/010/001  uudduudd          -21.158                                2.38
100/010/001  uudduddu          -21.010                                2.38
200/010/001  uudddduduudduudu  -20.959                                2.38
100/010/001  uudduuuu          -20.702                                2.34
100/010/001  udduuddu          -20.111                                2.41
200/010/001  ddduduuuuuududdd  -19.231                                2.23

The order that is called the lowest from here on, polymorph S3
duudddddudduuuuu in 100/020/001

Heisenberg fit, E = −Σ J s·s′ over pairs of unit spins within 7.0 Å, polymorph S3: 47 orders, rms energy 16.089 meV, rms miss of an order that is left out 0.634 meV
pair   distance (Å)  pairs a cell  J (meV)         error (meV)
Gd–Gd  3.68–3.68     4             -0.089          0.019
Gd–Gd  5.23–5.23     4             0.104           0.018
Gd–Gd  5.72–5.81     8             0.011           0.009
Gd–Gd  6.01–6.01     4             not determined
Gd–Gd  6.50–6.50     4             not determined
Gd–Gd  6.76–6.86     12            not determined
Gd–Mn  3.28–3.28     4             -0.794          0.025
Gd–Mn  3.46–3.46     4             -0.440          0.025
Gd–Mn  3.64–3.65     4             -0.231          0.025
Gd–Mn  3.80–3.80     4             -0.127          0.024
Gd–Mn  4.08–4.08     4             0.732           0.024
Gd–Mn  4.21–4.21     4             0.413           0.025
Gd–Mn  5.78–5.87     8             0.004           0.016
Gd–Mn  6.06–6.07     8             0.027           0.020
Gd–Mn  6.47–6.55     8             0.019           0.022
Gd–Mn  6.65–6.65     4             0.002           0.023
Gd–Mn  6.84–6.88     8             0.069           0.019
Mn–Mn  3.87–3.87     4             -2.369          0.021
Mn–Mn  5.17–5.23     8             -0.344          0.016
Mn–Mn  5.72–5.72     4             0.031           0.021
Mn–Mn  5.87–5.89     8             -0.085          0.010

Our DFT code, HSE06, polymorph S3, the lowest order, run in supercell 100/020/001
Crystal: 64 atoms, lattice volume = 784.600 Å³
Magnetization: 0.0000 μB (312.0000 up, 312.0000 down)
Absolute magnetization: 95.5959 μB (∫|ρ↑−ρ↓|, with the PAW one-centre terms)
E sigma→0 (E₀):  -180506.459672 eV

Our DFT code, HSE06, polymorph S3, a rival (duudddduudduuuuu in 100/020/001), run in supercell 100/020/001
Crystal: 64 atoms, lattice volume = 784.600 Å³
Magnetization: 14.0000 μB (319.0000 up, 305.0000 down)
Absolute magnetization: 95.6028 μB (∫|ρ↑−ρ↓|, with the PAW one-centre terms)
E sigma→0 (E₀):  -180506.461707 eV

That rival above the lowest order, polymorph S3. It is the closest among the orders that fit one supercell with the lowest, kept their moments before the hybrid and differ from it in the fitted pairs' alignments. The hybrid's difference is rounded to a hundredth of a meV
functional  meV a primitive cell
r²SCAN+U    0.490
HSE06       -1.020

Classical Monte Carlo on the fitted couplings, without anisotropy, polymorph S3. Those that aren't determined keep the damped fit's own values. The order parameter m is the root of the spins' share in their strongest wavevector, and the other columns are the largest cell's. χ is from the net moment's mean square with nothing subtracted, so in a cell with a net moment it grows with the cell
T (K)  m, 384 spins  m, 1536 spins  m, 3840 spins  C (k_B a spin)  χ (μB/T a spin)  net moment / saturation  wavevector
1.98   0.880         0.880          0.880          1.22            0.659            0.006                    0 0.375 0
2.44   0.845         0.851          0.850          1.09            0.608            0.007                    0 0.375 0
3.24   0.787         0.788          0.788          0.95            0.612            0.008                    0 0.375 0
4.3    0.681         0.694          0.693          1.40            0.625            0.009                    0 0.375 0
5.32   0.524         0.547          0.564          1.51            0.617            0.010                    0 0.375 0
7.06   0.338         0.227          0.166          0.80            0.664            0.012                    0 0.375 0
9.38   0.286         0.169          0.112          0.62            0.503            0.012                    0 0.375 0
11.6   0.269         0.150          0.101          0.49            0.437            0.013                    0 0.5 0.167
15.4   0.256         0.140          0.092          0.36            0.361            0.013                    0 0.375 0

Peaks in that Monte Carlo, polymorph S3
spins  peak of m's variance (K)  maximum of smoothed C (K)  its height (k_B a spin)
384    5.17                      4.96                       1.47
1536   5.87                      5.71                       1.78
3840   6.19                      6.13                       1.77
peak of m's variance for 8 sets of couplings drawn from the fit's errors, each cooled through half as many temperatures, 384 spins (K): 6.28, 5.1, 5.33, 4.94, 5.8, 5.59, 5.7, 6.29
their standard deviation (K): 0.5
m at the lowest temperature (0.734 K), from the smallest cell to the largest: 0.956, 0.958, 0.958
the largest cell's strongest wavevector at the 33 temperatures below the peak: 0 0.375 0 at 33
its highest m there: 0.958

The lowest order after its own relaxation in r²SCAN+U+D4, polymorph S3. A supercell has its own k-mesh, so this energy doesn't compare with the primitive cell's
state         atoms  volume (Å³ an atom)  space group  E (eV)         gap (eV)  moments (μB)
lowest order  64     12.259               P2_12_12_1   -180789.40724  2.4       Mn -4.26,+4.26,+4.26,-4.26,+4.26,-4.26,-4.26,+4.26 Gd -6.89,-6.89,-6.89,-6.89,+6.89,+6.89,+6.89,+6.89



Our DFT code, the lowest of the runs with spin–orbit coupling, polymorph S3. Fully relativistic potentials give this energy a zero of its own.
Magnetization: |M| = 0.0000 μB,  M = (+0.0000, +0.0000, -0.0000) μB
E sigma→0 (E₀):  -180534.783021 eV
--- Hubbard shell moments (per corrected site; Tr N in electrons; μ in μ_B) ---
  shell 0 (Mn): Tr N=5.1939  μ_S=(-0.1895, -4.7458, +0.0114)  μ_L=(-0.0001, -0.0003, -0.0000)  μ=(-0.1896, -4.7461, +0.0114)
  shell 1 (Mn): Tr N=5.1945  μ_S=(+0.1895, +4.7453, -0.0114)  μ_L=(-0.0000, +0.0003, -0.0000)  μ=(+0.1895, +4.7457, -0.0114)
  shell 2 (Mn): Tr N=5.1944  μ_S=(+0.1895, +4.7454, -0.0114)  μ_L=(-0.0000, +0.0003, +0.0000)  μ=(+0.1895, +4.7457, -0.0114)
  shell 3 (Mn): Tr N=5.1939  μ_S=(-0.1895, -4.7457, +0.0114)  μ_L=(-0.0001, -0.0003, +0.0000)  μ=(-0.1896, -4.7461, +0.0114)
  shell 4 (Gd): Tr N=7.0430  μ_S=(-0.2762, -6.9167, +0.0166)  μ_L=(-0.0009, -0.0141, +0.0001)  μ=(-0.2771, -6.9308, +0.0167)
  (the other shells' lines are left out)



Our DFT code, high-frequency dielectric tensor by linear response in HSE06, polymorph S3, and the hybrid's share of exact exchange
  4.115   -0.000   -0.000
 -0.000    4.016    0.000
 -0.000    0.000    4.169
3 / trace = 3 / 12.300 = 0.244
Our DFT code warned that the k-mesh looks too coarse for this response.

On the structure relaxed in r2SCAN+EpsX+D4, polymorph S3 (64 atoms, P2_12_12_1, 12.112 Å³ an atom). The gaps are between the points of a coarse k-mesh, and so are upper limits
method and order                E (eV)         gap (eV)  net moment (μB)  moments (μB)
r2SCAN+EpsX+D4, lowest order    -180757.96296  4.282     0.0              Mn -4.25,+4.25,+4.25,-4.25,+4.25,-4.25,-4.25,+4.25 Gd -6.90,-6.90,-6.90,-6.90,+6.90,+6.90,+6.90,+6.90
r2SCAN+EpsX+D4, parallel spins  -180757.87834  3.762     96.0             Mn +4.26,+4.26,+4.26,+4.26,+4.26,+4.26,+4.26,+4.26 Gd +6.90,+6.90,+6.90,+6.90,+6.90,+6.90,+6.90,+6.90
HSE06+D4, lowest order          -180523.17403  3.086     0.0              Mn -4.21,+4.21,+4.21,-4.21,+4.21,-4.21,-4.21,+4.21 Gd -6.88,-6.87,-6.87,-6.88,+6.88,+6.87,+6.87,+6.88

The lowest order's own cell after that relaxation, and its moments over 0.3 μB, polymorph S3
a =  -5.2086   0.0002  -0.0000  (Å; length 5.209)
b =  -0.0000   0.0002 -10.2409  (Å; length 10.241)
c =   0.0006 -14.5319   0.0002  (Å; length 14.532)
element  fractional position   moment (μB)
Mn       0.5038 0.9278 0.2070  -4.25
Mn       0.4955 0.5725 0.4569  +4.25
Mn       0.0039 0.0725 0.0429  +4.25
Mn       0.9956 0.4279 0.2927  -4.25
Gd       0.5425 0.2506 0.3854  -6.90
Gd       0.0424 0.7498 0.3644  -6.90
Gd       0.4571 0.2498 0.1353  -6.90
Gd       0.9570 0.7506 0.1144  -6.90
Mn       0.5038 0.9278 0.7070  +4.25
Mn       0.4955 0.5725 0.9569  -4.25
Mn       0.0039 0.0725 0.5429  -4.25
Mn       0.9956 0.4279 0.7927  +4.25
Gd       0.5425 0.2506 0.8854  +6.90
Gd       0.0424 0.7498 0.8644  +6.90
Gd       0.4571 0.2498 0.6353  +6.90
Gd       0.9570 0.7506 0.6144  +6.90
